# More states and competing phases in DFT: Sc3Si2As3F32

DFT here is VASP in r²SCAN+rVV10.

S18, as DFT relaxed it:
P1; a 7.035, b 7.190, c 10.928, α 92.1, β 101.8, γ 90.8
Sc 0.501 0.032 0.774
Sc 0.909 0.395 0.798
Sc 0.443 0.532 0.899
Si 0.579 0.082 0.264
Si 0.150 0.537 0.211
As 0.096 0.083 0.562
As 0.923 0.981 0.986
As 0.552 0.598 0.559
F 0.659 0.696 0.452
F 0.396 0.252 0.849
F 0.593 0.377 0.515
F 0.739 0.931 0.274
F 0.460 0.053 0.368
F 0.701 0.105 0.966
F 0.180 0.960 0.704
F 0.700 0.205 0.730
F 0.442 0.060 0.132
F 0.863 0.014 0.558
F 0.016 0.179 0.910
F 0.048 0.231 0.443
F 0.680 0.278 0.278
F 0.133 0.873 0.979
F 0.532 0.830 0.627
F 0.461 0.809 0.867
F 0.056 0.278 0.666
F 0.825 0.802 0.051
F 0.142 0.900 0.473
F 0.290 0.379 0.263
F 0.258 0.731 0.224
F 0.008 0.098 0.125
F 0.790 0.593 0.667
F 0.150 0.546 0.838
F 0.979 0.549 0.282
F 0.457 0.522 0.689
F 0.729 0.493 0.897
F 0.322 0.601 0.475
F 0.061 0.488 0.069
F 0.453 0.525 0.066
F 0.346 0.156 0.599
F 0.818 0.894 0.833
Sc has 5 to 7 F at 1.82–2.32 Å; Si has 4 F at 1.56–1.58 Å; As has 6 F at 1.68–1.85 Å.

The relaxation of S18 on the coarser k-mesh, printed by the script:
step   energy/eV  volume/Å³  force/(eV/Å)  pressure/GPa  cycles
   1  -315.76376    560.121        0.6871         2.025      11
   2  -315.78087    548.988        0.7014         2.414      13
   3  -315.92933    540.914        0.1644         0.498      14
   4   -315.9241    542.984        0.1139        -0.295      10
   5  -315.93815    540.771        0.0697          -0.2      12
   6  -315.93873    539.317        0.0759        -0.162      12
   7  -315.94164    540.557        0.0275        -0.065      11

VASP's OSZICAR for S18, on the final 4×3×2 k-mesh:
       N       E                     dE             d eps       ncg     rms          rms(c)
DAV:   1    -0.316090028492E+03   -0.31609E+03   -0.64841E+00  9536   0.187E+01    0.374E+00
DAV:   2    -0.315949112143E+03    0.14092E+00   -0.64217E-01 10176   0.654E+00    0.262E+00
DAV:   3    -0.315944799361E+03    0.43128E-02   -0.10488E-01 10320   0.213E+00    0.129E+00
DAV:   4    -0.315944991280E+03   -0.19192E-03   -0.17078E-02  9888   0.121E+00    0.269E-01
DAV:   5    -0.315944670946E+03    0.32033E-03   -0.44342E-03 10744   0.537E-01    0.895E-02
DAV:   6    -0.315944663536E+03    0.74105E-05   -0.91013E-04 10048   0.240E-01    0.453E-02
DAV:   7    -0.315944625903E+03    0.37632E-04   -0.80515E-05  7192   0.117E-01    0.240E-02
DAV:   8    -0.315944605774E+03    0.20130E-04   -0.41953E-05  6224   0.755E-02    0.104E-02
DAV:   9    -0.315944598987E+03    0.67869E-05   -0.55129E-05  5512   0.595E-02
   1 F= -.31594460E+03 E0= -.31594460E+03  d E =-.541765E-38

S102, as DFT relaxed it:
P1; a 5.010, b 8.187, c 12.843, α 81.7, β 86.5, γ 89.6
Sc 0.500 0.176 0.980
Sc 0.486 0.760 0.139
Sc 0.019 0.859 0.920
Si 0.498 0.282 0.373
Si 0.982 0.454 0.076
As 0.312 0.382 0.709
As 0.932 0.838 0.348
As 0.567 0.815 0.696
F 0.853 0.841 0.064
F 0.750 0.727 0.260
F 0.313 0.875 0.790
F 0.958 0.317 0.179
F 0.270 0.368 0.027
F 0.436 0.608 0.747
F 0.898 0.007 0.255
F 0.488 0.321 0.827
F 0.165 0.582 0.136
F 0.370 0.791 0.991
F 0.339 0.839 0.605
F 0.453 0.015 0.109
F 0.776 0.771 0.808
F 0.617 0.379 0.645
F 0.048 0.424 0.791
F 0.178 0.490 0.603
F 0.424 0.178 0.286
F 0.799 0.262 0.396
F 0.440 0.468 0.331
F 0.717 0.032 0.898
F 0.805 0.730 0.622
F 0.213 0.190 0.699
F 0.637 0.872 0.414
F 0.326 0.230 0.478
F 0.236 0.795 0.266
F 0.685 0.542 0.111
F 0.982 0.649 0.418
F 0.176 0.082 0.933
F 0.805 0.327 0.006
F 0.994 0.595 0.964
F 0.690 0.009 0.674
F 0.121 0.939 0.423
Sc has 6 or 7 F at 1.96–2.19 Å; Si has 4 or 6 F at 1.56–1.75 Å; As has 5 or 6 F at 1.68–1.86 Å.

The relaxation of S102 on the coarser k-mesh, printed by the script:
step   energy/eV  volume/Å³  force/(eV/Å)  pressure/GPa  cycles
   1  -315.69804    530.938        0.7258         2.184      10
   2  -315.69805    520.388        0.7522         2.763      13
   3  -315.84017     523.44        0.1288         0.227      11
   4  -315.83204    521.882        0.1426        -0.225      11
   5  -315.85175     521.47        0.1086        -0.162      11
   6  -315.84806    518.899         0.145        -0.162      11
   7   -315.8567    520.345        0.0304        -0.036      12

VASP's OSZICAR for S102, on the final 5×3×2 k-mesh:
       N       E                     dE             d eps       ncg     rms          rms(c)
DAV:   1    -0.315997268083E+03   -0.31600E+03   -0.65621E+00 10352   0.189E+01    0.356E+00
DAV:   2    -0.315866282535E+03    0.13099E+00   -0.82295E-01 11568   0.722E+00    0.259E+00
DAV:   3    -0.315858952772E+03    0.73298E-02   -0.10390E-01 11488   0.233E+00    0.139E+00
DAV:   4    -0.315857323446E+03    0.16293E-02   -0.18373E-02 11304   0.146E+00    0.285E-01
DAV:   5    -0.315856968796E+03    0.35465E-03   -0.80423E-03 11680   0.560E-01    0.126E-01
DAV:   6    -0.315856795100E+03    0.17370E-03   -0.13725E-03 10288   0.310E-01    0.486E-02
DAV:   7    -0.315856680745E+03    0.11435E-03   -0.14769E-04  7960   0.181E-01    0.305E-02
DAV:   8    -0.315856525728E+03    0.15502E-03   -0.15463E-04  8904   0.203E-01    0.142E-02
DAV:   9    -0.315856522724E+03    0.30033E-05   -0.28680E-04  9952   0.903E-02    0.117E-02
DAV:  10    -0.315856529965E+03   -0.72402E-05   -0.62146E-05  6728   0.516E-02
   1 F= -.31585653E+03 E0= -.31585653E+03  d E =-.220904E-25

S23, as DFT relaxed it:
P1; a 7.164, b 7.170, c 10.824, α 91.3, β 100.9, γ 91.7
Sc 0.819 0.627 0.202
Sc 0.205 0.995 0.217
Sc 0.288 0.499 0.103
Si 0.586 0.475 0.785
Si 0.186 0.926 0.749
As 0.175 0.414 0.443
As 0.809 0.045 0.004
As 0.672 0.940 0.452
F 0.907 0.908 0.508
F 0.004 0.531 0.106
F 0.645 0.105 0.561
F 0.437 0.619 0.728
F 0.490 0.276 0.784
F 0.725 0.932 0.865
F 0.941 0.453 0.342
F 0.026 0.817 0.274
F 0.674 0.539 0.924
F 0.152 0.189 0.364
F 0.901 0.232 0.940
F 0.396 0.365 0.520
F 0.749 0.469 0.708
F 0.921 0.131 0.158
F 0.678 0.760 0.327
F 0.576 0.487 0.161
F 0.178 0.638 0.495
F 0.725 0.843 0.084
F 0.057 0.325 0.550
F 0.063 0.741 0.732
F 0.054 0.094 0.756
F 0.607 0.149 0.023
F 0.719 0.100 0.345
F 0.285 0.218 0.136
F 0.294 0.957 0.638
F 0.420 0.959 0.371
F 0.324 0.780 0.148
F 0.595 0.762 0.532
F 0.331 0.921 0.877
F 0.283 0.495 0.935
F 0.274 0.492 0.312
F 0.028 0.925 0.021
Sc has 5 to 7 F at 1.82–2.30 Å; Si has 4 F at 1.56–1.58 Å; As has 6 F at 1.69–1.87 Å.

The relaxation of S23 on the coarser k-mesh, printed by the script:
step   energy/eV  volume/Å³  force/(eV/Å)  pressure/GPa  cycles
   1  -315.68886    566.937        0.6898         1.945      10
   2  -315.70856    555.665         0.703         2.328      13
   3   -315.8454     546.57        0.2575         0.838      13
   4  -315.82132    551.166        0.2185        -0.593      11
   5  -315.86281    548.109         0.072        -0.258      11
   6  -315.86156     546.17        0.1014        -0.247      11
   7  -315.86654    545.942        0.0498         0.001      12
   8   -315.8666     545.82        0.0534        -0.002      12
   9   -315.8699    545.458        0.0231        -0.027      12

VASP's OSZICAR for S23, on the final 4×3×2 k-mesh:
       N       E                     dE             d eps       ncg     rms          rms(c)
DAV:   1    -0.316012588452E+03   -0.31601E+03   -0.64274E+00  9336   0.186E+01    0.371E+00
DAV:   2    -0.315877187650E+03    0.13540E+00   -0.61885E-01 10192   0.634E+00    0.264E+00
DAV:   3    -0.315871999941E+03    0.51877E-02   -0.10343E-01 10264   0.208E+00    0.128E+00
DAV:   4    -0.315872243646E+03   -0.24371E-03   -0.16796E-02 10080   0.119E+00    0.273E-01
DAV:   5    -0.315871999512E+03    0.24413E-03   -0.40141E-03 10688   0.510E-01    0.877E-02
DAV:   6    -0.315872000351E+03   -0.83893E-06   -0.84583E-04 10088   0.237E-01    0.436E-02
DAV:   7    -0.315871971046E+03    0.29305E-04   -0.62797E-05  6824   0.103E-01    0.233E-02
DAV:   8    -0.315871962458E+03    0.85881E-05   -0.39337E-05  5944   0.645E-02
   1 F= -.31587196E+03 E0= -.31587196E+03  d E =-.257444E-12

S16, as DFT relaxed it:
P1; a 7.280, b 7.543, c 11.046, α 77.7, β 72.9, γ 76.7
Sc 0.889 0.968 0.527
Sc 0.251 0.625 0.479
Sc 0.394 0.095 0.460
Si 0.851 0.963 0.091
Si 0.036 0.493 0.869
As 0.734 0.510 0.552
As 0.458 0.987 0.809
As 0.383 0.453 0.161
F 0.501 0.758 0.805
F 0.822 0.111 0.973
F 0.733 0.443 0.707
F 0.730 0.577 0.395
F 0.399 0.012 0.650
F 0.344 0.348 0.504
F 0.395 0.839 0.435
F 0.388 0.238 0.283
F 0.746 0.282 0.535
F 0.061 0.754 0.619
F 0.723 0.742 0.566
F 0.474 0.552 0.596
F 0.060 0.820 0.393
F 0.649 0.950 0.190
F 0.987 0.017 0.159
F 0.940 0.769 0.051
F 0.042 0.352 0.994
F 0.829 0.614 0.882
F 0.992 0.484 0.506
F 0.194 0.616 0.843
F 0.686 0.054 0.425
F 0.101 0.104 0.504
F 0.373 0.576 0.292
F 0.135 0.476 0.219
F 0.630 0.413 0.140
F 0.397 0.321 0.051
F 0.373 0.659 0.063
F 0.086 0.390 0.751
F 0.216 0.999 0.881
F 0.715 0.983 0.710
F 0.534 0.965 0.943
F 0.440 0.221 0.778
Sc has 6 or 7 F at 1.98–2.37 Å; Si has 4 F at 1.56–1.57 Å; As has 6 F at 1.69–1.89 Å.

The relaxation of S16 on the coarser k-mesh, printed by the script:
step   energy/eV  volume/Å³  force/(eV/Å)  pressure/GPa  cycles
   1  -315.66236    574.647        0.6886         1.948      11
   2  -315.67825    563.221        0.6994         2.378      13
   3  -315.81847    559.636        0.1245         0.176      12
   4  -315.79852    558.181        0.1828        -0.209      11
   5  -315.82623    558.364        0.0497        -0.031      11
   6  -315.82028    557.642        0.1286        -0.228      11
   7  -315.83169    557.374        0.0204        -0.022      12

VASP's OSZICAR for S16, on the final 4×3×3 k-mesh:
       N       E                     dE             d eps       ncg     rms          rms(c)
DAV:   1    -0.315999433812E+03   -0.31600E+03   -0.65045E+00 12240   0.185E+01    0.386E+00
DAV:   2    -0.315836462649E+03    0.16297E+00   -0.69564E-01 13736   0.664E+00    0.262E+00
DAV:   3    -0.315832943261E+03    0.35194E-02   -0.12112E-01 13752   0.226E+00    0.124E+00
DAV:   4    -0.315833050905E+03   -0.10764E-03   -0.18707E-02 13488   0.122E+00    0.302E-01
DAV:   5    -0.315832613331E+03    0.43757E-03   -0.49714E-03 14552   0.550E-01    0.947E-02
DAV:   6    -0.315832598986E+03    0.14344E-04   -0.89902E-04 13776   0.248E-01    0.474E-02
DAV:   7    -0.315832567302E+03    0.31684E-04   -0.58213E-05  8880   0.983E-02    0.276E-02
DAV:   8    -0.315832546734E+03    0.20568E-04   -0.26183E-05  7296   0.785E-02    0.819E-03
DAV:   9    -0.315832546186E+03    0.54829E-06   -0.80311E-05  9328   0.532E-02
   1 F= -.31583255E+03 E0= -.31583255E+03  d E =-.480394E-44

S9, as DFT relaxed it:
P1; a 7.061, b 7.759, c 11.243, α 72.8, β 79.5, γ 76.7
Sc 0.973 0.149 0.463
Sc 0.333 0.808 0.525
Sc 0.880 0.659 0.487
Si 0.039 0.170 0.902
Si 0.534 0.983 0.129
As 0.498 0.220 0.553
As 0.033 0.554 0.171
As 0.584 0.620 0.817
F 0.273 0.506 0.192
F 0.235 0.058 0.952
F 0.502 0.430 0.569
F 0.505 0.998 0.534
F 0.996 0.653 0.309
F 0.231 0.012 0.384
F 0.153 0.648 0.525
F 0.768 0.654 0.670
F 0.352 0.167 0.690
F 0.113 0.975 0.604
F 0.664 0.262 0.412
F 0.306 0.301 0.464
F 0.405 0.672 0.702
F 0.073 0.364 0.818
F 0.879 0.189 0.016
F 0.970 0.070 0.821
F 0.645 0.940 0.005
F 0.417 0.185 0.102
F 0.881 0.931 0.446
F 0.393 0.845 0.194
F 0.717 0.122 0.622
F 0.016 0.331 0.290
F 0.603 0.723 0.446
F 0.551 0.850 0.792
F 0.625 0.398 0.808
F 0.764 0.580 0.907
F 0.396 0.593 0.933
F 0.683 0.963 0.222
F 0.041 0.768 0.075
F 0.919 0.385 0.520
F 0.064 0.445 0.057
F 0.783 0.588 0.188
Sc has 6 or 7 F at 1.97–2.30 Å; Si has 4 F at 1.56–1.57 Å; As has 6 F at 1.69–1.90 Å.

The relaxation of S9 on the coarser k-mesh, printed by the script:
step   energy/eV  volume/Å³  force/(eV/Å)  pressure/GPa  cycles
   1  -315.63362    587.577        0.6924         1.938      11
   2  -315.64801    576.204        0.7108         2.348      13
   3  -315.79227    571.156        0.1326         0.346      14
   4  -315.79282    570.273        0.0757        -0.077      12
   5  -315.80203    567.185        0.0975        -0.185      14
   6  -315.80329    567.459        0.0864        -0.048      12
   7  -315.80725    568.277        0.0404          0.11      11

VASP's OSZICAR for S9, on the final 4×3×2 k-mesh:
       N       E                     dE             d eps       ncg     rms          rms(c)
DAV:   1    -0.315976414451E+03   -0.31598E+03   -0.64976E+00  9024   0.184E+01    0.387E+00
DAV:   2    -0.315811996334E+03    0.16442E+00   -0.71127E-01 10144   0.677E+00    0.263E+00
DAV:   3    -0.315809413252E+03    0.25831E-02   -0.12552E-01 10064   0.230E+00    0.125E+00
DAV:   4    -0.315809890495E+03   -0.47724E-03   -0.19535E-02 10200   0.127E+00    0.313E-01
DAV:   5    -0.315809429197E+03    0.46130E-03   -0.52604E-03 10712   0.561E-01    0.950E-02
DAV:   6    -0.315809414866E+03    0.14331E-04   -0.99089E-04 10168   0.259E-01    0.476E-02
DAV:   7    -0.315809381094E+03    0.33772E-04   -0.65365E-05  6912   0.101E-01    0.268E-02
DAV:   8    -0.315809345281E+03    0.35813E-04   -0.46563E-05  6216   0.774E-02    0.904E-03
DAV:   9    -0.315809335593E+03    0.96884E-05   -0.56972E-05  5872   0.528E-02
   1 F= -.31580934E+03 E0= -.31580934E+03  d E =-.830662E-53

S106, as DFT relaxed it:
P1; a 4.878, b 9.741, c 12.291, α 74.2, β 88.1, γ 86.9
Sc 0.684 0.628 0.119
Sc 0.504 0.283 0.867
Sc 0.097 0.442 0.003
Si 0.161 0.156 0.340
Si 0.665 0.821 0.647
As 0.161 0.936 0.007
As 0.510 0.646 0.368
As 0.918 0.269 0.658
F 0.351 0.252 0.248
F 0.872 0.627 0.970
F 0.682 0.606 0.491
F 0.614 0.817 0.326
F 0.189 0.284 0.754
F 0.036 0.897 0.892
F 0.952 0.802 0.098
F 0.389 0.525 0.072
F 0.346 0.056 0.433
F 0.902 0.063 0.006
F 0.829 0.899 0.539
F 0.306 0.965 0.121
F 0.203 0.694 0.418
F 0.814 0.601 0.286
F 0.985 0.067 0.282
F 0.319 0.475 0.856
F 0.727 0.401 0.712
F 0.642 0.252 0.584
F 0.815 0.348 0.936
F 0.834 0.685 0.715
F 0.885 0.435 0.149
F 0.382 0.776 0.615
F 0.072 0.394 0.557
F 0.097 0.125 0.637
F 0.768 0.156 0.786
F 0.964 0.254 0.392
F 0.375 0.062 0.915
F 0.610 0.923 0.725
F 0.369 0.679 0.224
F 0.319 0.257 0.017
F 0.432 0.803 0.007
F 0.427 0.472 0.385
Sc has 6 or 7 F at 1.98–2.22 Å; Si has 4 F at 1.56–1.57 Å; As has 6 F at 1.68–1.86 Å.

The relaxation of S106 on the coarser k-mesh, printed by the script:
step   energy/eV  volume/Å³  force/(eV/Å)  pressure/GPa  cycles
   1  -315.47722    580.723        0.6778         1.956      11
   2  -315.48738    569.182        0.6897         2.402      13
   3  -315.63191    566.764        0.1184         0.263      11
   4  -315.63013    566.068        0.0954        -0.076      11
   5  -315.64113    564.885        0.0855        -0.157      11
   6  -315.63818    563.955        0.1324         -0.22      11
   7  -315.64459    564.676        0.0154        -0.115      10
   8    -315.641    559.331        0.0625         0.153      11
   9  -315.64405    560.489        0.0448         0.069      12
  10   -315.6439    560.254        0.0422        -0.008      10
  11  -315.64558    561.086        0.0189         0.035      13

VASP's OSZICAR for S106, on the final 5×3×2 k-mesh:
       N       E                     dE             d eps       ncg     rms          rms(c)
DAV:   1    -0.315812796056E+03   -0.31581E+03   -0.64866E+00 10296   0.185E+01    0.385E+00
DAV:   2    -0.315651244959E+03    0.16155E+00   -0.75872E-01 11656   0.679E+00    0.260E+00
DAV:   3    -0.315646489896E+03    0.47551E-02   -0.11561E-01 11608   0.237E+00    0.126E+00
DAV:   4    -0.315646457947E+03    0.31949E-04   -0.19878E-02 11408   0.133E+00    0.289E-01
DAV:   5    -0.315646051866E+03    0.40608E-03   -0.55938E-03 11784   0.555E-01    0.106E-01
DAV:   6    -0.315645974760E+03    0.77106E-04   -0.93523E-04 11272   0.253E-01    0.448E-02
DAV:   7    -0.315645928321E+03    0.46439E-04   -0.73063E-05  8144   0.123E-01    0.252E-02
DAV:   8    -0.315645887959E+03    0.40363E-04   -0.25191E-05  6232   0.101E-01    0.105E-02
DAV:   9    -0.315645884042E+03    0.39172E-05   -0.13702E-04  7864   0.573E-02    0.869E-03
DAV:  10    -0.315645884564E+03   -0.52213E-06   -0.14260E-05  5224   0.304E-02
   1 F= -.31564588E+03 E0= -.31564588E+03  d E =-.638075E-32

ScSiAsF12, as DFT relaxed it:
P1; a 5.500, b 11.079, c 15.471, α 73.3, β 83.1, γ 87.6
Sc 0.406 0.028 0.455
Sc 0.902 0.772 0.469
Sc 0.406 0.527 0.456
Sc 0.909 0.283 0.443
Si 0.143 0.912 0.896
Si 0.666 0.141 0.016
Si 0.033 0.499 0.836
Si 0.785 0.554 0.074
As 0.504 0.792 0.674
As 0.308 0.265 0.237
As 0.557 0.280 0.671
As 0.252 0.774 0.240
F 0.338 0.805 0.902
F 0.794 0.781 0.599
F 0.465 0.947 0.588
F 0.797 0.276 0.575
F 0.923 0.186 0.027
F 0.582 0.028 0.101
F 0.897 0.441 0.041
F 0.019 0.276 0.312
F 0.142 0.187 0.186
F 0.347 0.109 0.322
F 0.227 0.815 0.729
F 0.384 0.196 0.624
F 0.668 0.871 0.725
F 0.115 0.900 0.175
F 0.250 0.411 0.169
F 0.583 0.242 0.181
F 0.155 0.900 0.461
F 0.670 0.914 0.424
F 0.141 0.141 0.486
F 0.221 0.026 0.811
F 0.128 0.958 0.983
F 0.886 0.865 0.886
F 0.474 0.250 0.008
F 0.657 0.155 0.450
F 0.279 0.457 0.877
F 0.691 0.152 0.736
F 0.744 0.385 0.691
F 0.371 0.732 0.600
F 0.971 0.666 0.046
F 0.734 0.509 0.181
F 0.681 0.095 0.929
F 0.013 0.779 0.337
F 0.373 0.634 0.326
F 0.424 0.860 0.286
F 0.439 0.421 0.586
F 0.562 0.647 0.742
F 0.325 0.299 0.749
F 0.442 0.324 0.312
F 0.067 0.666 0.223
F 0.483 0.755 0.163
F 0.680 0.429 0.412
F 0.648 0.649 0.468
F 0.131 0.626 0.500
F 0.081 0.545 0.730
F 0.920 0.612 0.870
F 0.849 0.387 0.865
F 0.541 0.597 0.033
F 0.163 0.406 0.444
Sc has 6 F at 1.99–2.07 Å; Si has 4 F at 1.56–1.57 Å; As has 6 F at 1.69–1.88 Å.

The relaxation of ScSiAsF12 on the coarser k-mesh, printed by the script:
step   energy/eV  volume/Å³  force/(eV/Å)  pressure/GPa  cycles
   1  -470.40417     927.98        0.6973         1.762      12
   2  -470.42556    913.029        0.7112          2.06      13
   3  -470.54976      901.2        0.4893         1.494      14
   4   -470.6409     901.98        0.0895        -0.312      11
   5   -470.6262    893.182        0.2619        -0.199      14
   6  -470.65384    893.397        0.0847         0.141      13
   7  -470.65538    896.366        0.0228        -0.032      13

VASP's OSZICAR for ScSiAsF12, on the final 4×2×2 k-mesh:
       N       E                     dE             d eps       ncg     rms          rms(c)
DAV:   1    -0.470810309183E+03   -0.47081E+03   -0.96207E+00 10775   0.182E+01    0.489E+00
DAV:   2    -0.470665115920E+03    0.14519E+00   -0.10430E+00 12660   0.625E+00    0.367E+00
DAV:   3    -0.470656218448E+03    0.88975E-02   -0.19117E-01 13040   0.220E+00    0.138E+00
DAV:   4    -0.470656042759E+03    0.17569E-03   -0.30239E-02 12570   0.120E+00    0.376E-01
DAV:   5    -0.470655838678E+03    0.20408E-03   -0.53199E-03 13380   0.452E-01    0.114E-01
DAV:   6    -0.470655855984E+03   -0.17306E-04   -0.89740E-04 11790   0.225E-01    0.573E-02
DAV:   7    -0.470655843158E+03    0.12826E-04   -0.87480E-05  8025   0.683E-02
   1 F= -.47065584E+03 E0= -.47065584E+03  d E =-.256444E-17

Sc2SiAs2F20, as DFT relaxed it:
P1; a 5.277, b 9.378, c 14.984, α 72.1, β 86.0, γ 81.7
Sc 0.459 0.716 0.031
Sc 0.963 0.810 0.836
Sc 0.873 0.045 0.001
Sc 0.309 0.301 0.060
Si 0.944 0.891 0.497
Si 0.372 0.472 0.476
As 0.979 0.515 0.220
As 0.016 0.428 0.819
As 0.586 0.055 0.242
As 0.432 0.056 0.701
F 0.272 0.747 0.912
F 0.451 0.494 0.038
F 0.765 0.694 0.943
F 0.324 0.077 0.165
F 0.202 0.909 0.026
F 0.038 0.391 0.146
F 0.045 0.629 0.781
F 0.983 0.059 0.480
F 0.319 0.392 0.778
F 0.984 0.802 0.603
F 0.271 0.443 0.267
F 0.920 0.650 0.274
F 0.145 0.815 0.438
F 0.670 0.877 0.470
F 0.691 0.589 0.154
F 0.819 0.385 0.298
F 0.133 0.647 0.125
F 0.995 0.234 0.869
F 0.728 0.469 0.871
F 0.881 0.443 0.717
F 0.540 0.187 0.989
F 0.869 0.986 0.882
F 0.013 0.205 0.041
F 0.429 0.516 0.564
F 0.163 0.434 0.925
F 0.598 0.248 0.166
F 0.212 0.208 0.658
F 0.475 0.585 0.385
F 0.691 0.149 0.686
F 0.075 0.477 0.470
F 0.855 0.060 0.297
F 0.548 0.873 0.294
F 0.379 0.057 0.815
F 0.507 0.309 0.483
F 0.790 0.999 0.154
F 0.675 0.867 0.045
F 0.383 0.124 0.316
F 0.645 0.875 0.753
F 0.178 0.932 0.725
F 0.482 0.013 0.598
Sc has 6 or 7 F at 1.96–2.34 Å; Si has 4 F at 1.56–1.57 Å; As has 6 F at 1.68–1.87 Å.

The relaxation of Sc2SiAs2F20 on the coarser k-mesh, printed by the script:
step   energy/eV  volume/Å³  force/(eV/Å)  pressure/GPa  cycles
   1  -396.96154    720.182        0.7077         2.037      11
   2  -396.98198    705.869        0.7297         2.405      13
   3  -397.16684    697.839        0.1404         0.253      13
   4  -397.16111    698.646        0.1421        -0.093      11
   5  -397.17248    698.453        0.0723        -0.136      11
   6  -397.17465    696.676        0.0467        -0.088      12
   7  -397.17423    696.677        0.0477         0.018      13
   8  -397.17742    697.809        0.0211         0.001      12

VASP's OSZICAR for Sc2SiAs2F20, on the final 5×3×2 k-mesh:
       N       E                     dE             d eps       ncg     rms          rms(c)
DAV:   1    -0.397330642454E+03   -0.39733E+03   -0.80026E+00 12620   0.186E+01    0.389E+00
DAV:   2    -0.397182993273E+03    0.14765E+00   -0.83047E-01 14720   0.603E+00    0.268E+00
DAV:   3    -0.397175171169E+03    0.78221E-02   -0.13178E-01 14990   0.229E+00    0.125E+00
DAV:   4    -0.397175668703E+03   -0.49753E-03   -0.21548E-02 14720   0.118E+00    0.290E-01
DAV:   5    -0.397175345170E+03    0.32353E-03   -0.56624E-03 15465   0.513E-01    0.111E-01
DAV:   6    -0.397175278705E+03    0.66465E-04   -0.10273E-03 15040   0.246E-01    0.476E-02
DAV:   7    -0.397175231740E+03    0.46965E-04   -0.67583E-05  9675   0.982E-02    0.270E-02
DAV:   8    -0.397175202612E+03    0.29128E-04   -0.24155E-05  7700   0.786E-02    0.857E-03
DAV:   9    -0.397175197555E+03    0.50576E-05   -0.80317E-05  8965   0.466E-02
   1 F= -.39717520E+03 E0= -.39717520E+03  d E =-.368581E-41

ScSiAs2F17, as DFT relaxed it:
P1; a 5.985, b 7.641, c 12.259, α 98.6, β 91.4, γ 90.0
Sc 0.854 0.527 0.426
Sc 0.352 0.804 0.369
Si 0.822 0.950 0.941
Si 0.307 0.317 0.873
As 0.601 0.584 0.156
As 0.655 0.159 0.573
As 0.149 0.132 0.263
As 0.137 0.708 0.643
F 0.672 0.823 0.859
F 0.402 0.660 0.679
F 0.858 0.622 0.110
F 0.732 0.298 0.463
F 0.723 0.338 0.667
F 0.705 0.997 0.055
F 0.462 0.693 0.066
F 0.135 0.512 0.537
F 0.547 0.628 0.433
F 0.050 0.859 0.961
F 0.092 0.345 0.340
F 0.629 0.784 0.258
F 0.582 0.024 0.664
F 0.737 0.472 0.262
F 0.867 0.125 0.893
F 0.045 0.698 0.363
F 0.108 0.905 0.724
F 0.196 0.275 0.755
F 0.592 0.983 0.454
F 0.122 0.198 0.137
F 0.248 0.826 0.539
F 0.868 0.727 0.573
F 0.142 0.421 0.955
F 0.426 0.187 0.275
F 0.392 0.233 0.554
F 0.181 0.049 0.394
F 0.373 0.138 0.912
F 0.559 0.379 0.084
F 0.223 0.908 0.214
F 0.015 0.593 0.733
F 0.874 0.080 0.266
F 0.520 0.433 0.866
F 0.351 0.570 0.233
F 0.922 0.087 0.563
Sc has 7 or 8 F at 1.99–2.28 Å; Si has 4 F at 1.56–1.57 Å; As has 6 F at 1.69–1.90 Å.

The relaxation of ScSiAs2F17 on the coarser k-mesh, printed by the script:
step   energy/eV  volume/Å³  force/(eV/Å)  pressure/GPa  cycles
   1  -318.95962    581.587        0.6904         2.457      12
   2  -318.97993    570.028        0.6995          2.83      13
   3  -319.16598    558.785        0.1368         0.272      13
   4  -319.16349    558.155        0.1208        -0.188      13
   5  -319.18528    555.838        0.0729        -0.036      10
   6  -319.18279     553.81         0.098        -0.184      12
   7  -319.19248     554.47        0.0446        -0.068      12
   8  -319.18577    553.691        0.0931        -0.069      11
   9  -319.19518    554.152        0.0243        -0.016      11

VASP's OSZICAR for ScSiAs2F17, on the final 4×3×2 k-mesh:
       N       E                     dE             d eps       ncg     rms          rms(c)
DAV:   1    -0.319221900569E+03   -0.31922E+03   -0.66509E+00  8468   0.194E+01    0.335E+00
DAV:   2    -0.319204766891E+03    0.17134E-01   -0.80046E-01 10896   0.559E+00    0.275E+00
DAV:   3    -0.319194768913E+03    0.99980E-02   -0.73307E-02 10520   0.189E+00    0.122E+00
DAV:   4    -0.319195704041E+03   -0.93513E-03   -0.12094E-02  9992   0.737E-01    0.241E-01
DAV:   5    -0.319195789172E+03   -0.85131E-04   -0.22848E-03  9648   0.350E-01    0.838E-02
DAV:   6    -0.319195773285E+03    0.15887E-04   -0.39567E-04 10520   0.161E-01    0.394E-02
DAV:   7    -0.319195764502E+03    0.87837E-05   -0.35966E-05  5880   0.688E-02
   1 F= -.31919576E+03 E0= -.31919576E+03  d E =-.675362E-14
